# An interface by DFT for Li: Li20Zr2Ti

Its self-consistent runs, the preliminary ones and those for corrections included. Energies and band edges depend on the cutoff and k-points, and different programs and functionals share no zero
| Program | Functional | Cutoff (eV) | Cell | Å³/atom | k-points | Energy (eV) | Pressure (GPa) | Largest force (eV/Å) |
| --- | --- | --- | --- | --- | --- | --- | --- | --- |
| Our DFT code | r2scan | 500 | Li3 | 20.829 | 21 | −615.39797 | 0.060 | 0.0170 |
| Our DFT code | r2scan | 500 | Li3 | 20.981 | 80 | −615.40224 | 0.000 | 0.0000 |
| Our DFT code | r2scan | 500 | Li3 | 20.986 | 385 | −615.40530 | −0.001 | 0.0000 |
| Our DFT code | r2scan | 500 | Ti1N1 | 9.528 | 22 | −2893.06860 | −1.381 | 0.0000 |
| Our DFT code | r2scan | 500 | Ti1N1 | 9.476 | 165 | −2893.08524 | −0.003 | 0.0000 |
| Our DFT code | r2scan | 500 | Ti1N1 | 9.477 | 328 | −2893.08409 | 0.000 | 0.0000 |
| Our DFT code | r2scan | 500 | N5Ti5 | 20.748 | 28 | −14463.76857 | −2.777 | 0.0199 |
| Our DFT code | r2scan | 500 | N5Ti5 | 20.748 | 55 | −14463.75582 | −2.759 | 0.0307 |
| Our DFT code | r2scan | 500 | Ti1N1 | 9.477 | 2950 | −2893.08437 | 0.048 | 0.0000 |
| Our DFT code | r2scan | 500 | Li15 | 43.258 | 31 | −3075.36741 | −0.024 | 0.0022 |
| Our DFT code | r2scan | 500 | Li15 | 43.258 | 64 | −3075.36400 | −0.024 | 0.0066 |
| Our DFT code | r2scan | 500 | Li3 | 20.986 | 1828 | −615.40569 | −0.004 | 0.0005 |
| Our DFT code | r2scan | 500 | Li15 | 42.665 | 27 | −3075.35146 | 0.048 | 0.0039 |
| Our DFT code | r2scan | 500 | N30Ti30Li30 | 20.427 | 12 | −92938.72261 | −1.345 | 0.1474 |
| Our DFT code | r2scan | 500 | N30Ti30Li30 | 20.427 | 18 | −92938.79352 | −1.352 | 0.1504 |
| Our DFT code | r2scan | 500 | N30Ti30 | 30.640 | 18 | −86782.53829 | −1.869 | 0.0447 |
| Our DFT code | r2scan | 500 | Li30 | 61.280 | 18 | −6150.69066 | 0.035 | 0.0058 |
| Our DFT code | r2scan | 500 | Li30 | 61.280 | 12 | −6150.61229 | 0.090 | 0.0271 |
| Our DFT code | r2scan | 500 | Li30 | 61.280 | 12 | −6150.64046 | 0.036 | 0.0085 |
